# Fermi surface and conduction: KAsPo3, polymorph S8

The nominal charges in KAsPo3 are K +1, As +5 and Po -2.

The Fermi surface of state S8, which stands for 100% of the polymorph at 300 K (VASP, r²SCAN without spin polarisation or U; no spin–orbit coupling; BoltzTraP2; directions are Cartesian; ± is the change on a mesh twice as coarse)
| Quantity at 300 K | Value |
| --- | --- |
| Bands that are partly filled | 4 |
| The widest one's width (eV) | 0.87 |
| States per eV and atom | 0.13 ± 0.06 |
| Mean σ/τ (10¹⁹ S/(m s)) | 19 ± 6 |
| Unscreened plasma energy along (0.58, 0.81, 0.08) (eV) | 0.46 ± 0.18 |
| Unscreened plasma energy along (0.58, −0.48, 0.65) (eV) | 0.65 ± 0.11 |
| Unscreened plasma energy along (−0.57, 0.33, 0.75) (eV) | 5.2 ± 0.9 |
| Root mean square speed (10⁶ m/s) | 1.0 |
| Resistivity times free path, for grains side by side (10⁻¹⁶ Ω m²) | 56.2 ± 0.8 |
| Seebeck coefficient with one time between collisions (μV/K) | −8 ± 7 |

Conditions
With the bands that adjoin them, those at the Fermi level span at least 1.7 eV. A large cell folds its bands, so one band's width doesn't show that the electrons are localised. The crystal conducts over twenty times better along (−0.57, 0.33, 0.75) than across it. A metal so nearly one-dimensional is prone to a distortion or a spin wave that a larger cell would allow. Across that axis band transport hardly applies. Two bands touch within 0.1 eV of the Fermi level. The Fourier series rounds that crossing, which tends to make the density of states too high and the speeds too low. Spin–orbit coupling, which is strong on Po, may split bands and reshape the sheets.

Wall time and hardware
VASP, r²SCAN, the density and the bands on the dense mesh, with their sums; 60 atoms; 20266 s on 60 CPUs (AMD EPYC)
